# Local structure and the atoms' vibrations: Na5Zn3CuSi3Se3Cl18, polymorph S5

The nominal charges in Na5Zn3CuSi3Se3Cl18 are Na +1, Zn +2, Cu +1, Si +4, Se -2 and Cl -1.

Local structure and the atoms' vibrations of polymorph S5: near contacts, from the learned potential's harmonic phonons
| Pair | Contacts in the primitive cell | Mean length (Å) | Static variance (Å²) | Thermal σ² at 20 K (Å²) | At 300 K | Range of lengths (Å) | Range of σ² at 300 K |
| --- | --- | --- | --- | --- | --- | --- | --- |
| Na–Cl | 27 | 2.886 | 0.0272 | 0.0097 | 0.0434 | 2.686 to 3.430 | 0.0157 to 0.1481 |
| Na–Se from 3.03 Å | 2 | 3.083 | 0.0030 | 0.0075 | 0.0322 | 3.029 to 3.138 | 0.0300 to 0.0344 |
| Na–Se from 3.39 Å | 2 | 3.475 | 0.0077 | 0.0178 | 0.1543 | 3.387 to 3.563 | 0.1191 to 0.1894 |
| Na–Se from 3.96 Å | 1 | 3.960 | 0.0000 | 0.0126 | 0.0903 | 3.960 to 3.960 | 0.0903 to 0.0903 |
| Si–Cl | 9 | 2.042 | 0.0003 | 0.0020 | 0.0023 | 2.018 to 2.070 | 0.0021 to 0.0026 |
| Si–Se | 3 | 2.201 | 0.0002 | 0.0017 | 0.0023 | 2.188 to 2.223 | 0.0023 to 0.0024 |
| Cu–Cl | 2 | 2.308 | 0.0022 | 0.0037 | 0.0108 | 2.262 to 2.355 | 0.0069 to 0.0146 |
| Zn–Cl | 9 | 2.284 | 0.0006 | 0.0027 | 0.0049 | 2.234 to 2.310 | 0.0038 to 0.0055 |
| Cu–Se | 1 | 2.335 | 0.0000 | 0.0022 | 0.0050 | 2.335 to 2.335 | 0.0050 to 0.0050 |
| Zn–Se | 3 | 2.436 | 0.0008 | 0.0022 | 0.0051 | 2.408 to 2.474 | 0.0045 to 0.0062 |

The atoms' vibrations in S5, where β is the reduced partition function ratio for a nominal isotope one unit heavier than the element's mean mass
| Element | Kinetic energy at 300 K (meV) | Mean force constant (N/m) | 1000 ln β per mass unit at 300 K | At 600 K |
| --- | --- | --- | --- | --- |
| Na | 40.20 | 26 | 2.29 | 0.58 |
| Si | 54.03 | 378 | 20.28 | 5.48 |
| Cl | 41.95 | 94 | 3.36 | 0.88 |
| Cu | 40.06 | 66 | 0.77 | 0.20 |
| Zn | 41.21 | 130 | 1.42 | 0.36 |
| Se | 41.20 | 158 | 1.17 | 0.30 |

Limits and warnings
The motion is harmonic, so the peaks are symmetric. These values have no error bar of their own.
In S5 45% of the rms force at 300 K isn't harmonic, so its values at that temperature and above are rough.
No separate long-range electric term is added to the phonons, so the splitting of longitudinal from transverse optical modes is missing at Γ and rough near it.
The Na–Cl shell has no clear end, as the next distance after 3.430 Å is 3.786 Å.

Wall time and hardware
The phonons, the pair distributions and the neutron spectra together, in the learned potential, for S5 (33 atoms in the cell): 26 s on one H100 and 20 CPU cores, both shared with up to five other calculations.
